# A search under pressure: Rb2Sr2AsN

DFT here is VASP in r²SCAN+rVV10.

S601 at 5 GPa, as DFT relaxed it:
P21/c; a 12.043, b 7.207, c 6.920, α 90.0, β 94.0, γ 90.0
Rb 4e 0.001 0.754 0.496
Rb 4e 0.805 0.014 0.733
Sr 4e 0.396 0.163 0.026
Sr 4e 0.388 0.862 0.595
As 4e 0.187 0.485 0.277
N 4e 0.466 0.923 0.254
Rb has 4 or 5 As/N at 3.30–3.61 Å; Sr has 4 As/N at 2.45–3.14 Å.

VASP's OSZICAR for S601 at 5 GPa, and the stress from its OUTCAR, to which the script adds a correction for the finite basis (the Pulay stress):
       N       E                     dE             d eps       ncg     rms          rms(c)
DAV:   1    -0.391446991938E+03   -0.39145E+03   -0.10108E+01  4776   0.124E+01    0.501E+01
DAV:   2    -0.390636310210E+03    0.81068E+00   -0.30048E+00  5448   0.619E+00    0.299E+01
DAV:   3    -0.390580084175E+03    0.56226E-01   -0.94714E-01  5160   0.295E+00    0.808E+00
DAV:   4    -0.390584912735E+03   -0.48286E-02   -0.20649E-01  5584   0.136E+00    0.331E+00
DAV:   5    -0.390583924619E+03    0.98812E-03   -0.46305E-02  6112   0.646E-01    0.142E+00
DAV:   6    -0.390583337770E+03    0.58685E-03   -0.98788E-03  6248   0.307E-01    0.116E+00
DAV:   7    -0.390583235809E+03    0.10196E-03   -0.34740E-03  4864   0.252E-01    0.859E-01
DAV:   8    -0.390583199226E+03    0.36584E-04   -0.96554E-04  4656   0.127E-01    0.491E-01
DAV:   9    -0.390583230720E+03   -0.31494E-04   -0.38332E-04  5240   0.471E-02    0.130E-01
DAV:  10    -0.390583213439E+03    0.17280E-04   -0.83250E-05  4032   0.295E-02    0.502E-02
DAV:  11    -0.390583216680E+03   -0.32405E-05   -0.11168E-05  2744   0.157E-02
   1 F= -.39058322E+03 E0= -.39058322E+03  d E =-.176392E-30
  in kB      47.23538    48.84698    48.96951     0.00000     0.00000     0.01983
  external pressure =       48.35 kB  Pullay stress =        0.00 kB

S592 at 5 GPa, as DFT relaxed it:
P21; a 6.918, b 7.302, c 12.102, α 90.0, β 94.8, γ 90.0
Rb 2a 0.258 0.995 0.493
Rb 2a 0.476 0.751 0.307
Rb 2a 0.014 0.752 0.681
Rb 2a 0.259 0.507 0.494
Sr 2a 0.781 0.748 0.908
Sr 2a 0.315 0.511 0.885
Sr 2a 0.317 0.988 0.885
Sr 2a 0.846 0.249 0.889
As 2a 0.050 0.251 0.676
As 2a 0.489 0.251 0.306
N 2a 0.000 0.998 0.999
N 2a 0.493 0.750 0.033
Rb has 4 or 5 As/N at 3.27–3.66 Å; Sr has 4 As/N at 2.45–3.28 Å.

VASP's OSZICAR for S592 at 5 GPa, and the stress from its OUTCAR, to which the script adds a correction for the finite basis (the Pulay stress):
       N       E                     dE             d eps       ncg     rms          rms(c)
DAV:   1    -0.391573328021E+03   -0.39157E+03   -0.10048E+01  4744   0.143E+01    0.439E+01
DAV:   2    -0.390671393918E+03    0.90193E+00   -0.28724E+00  5208   0.634E+00    0.321E+01
DAV:   3    -0.390587898318E+03    0.83496E-01   -0.15906E+00  5056   0.407E+00    0.896E+00
DAV:   4    -0.390555067069E+03    0.32831E-01   -0.43308E-01  5296   0.240E+00    0.394E+00
DAV:   5    -0.390560407855E+03   -0.53408E-02   -0.12550E-01  5944   0.818E-01    0.236E+00
DAV:   6    -0.390561490820E+03   -0.10830E-02   -0.37821E-02  5688   0.586E-01    0.240E+00
DAV:   7    -0.390562204687E+03   -0.71387E-03   -0.55518E-03  5616   0.236E-01    0.186E+00
DAV:   8    -0.390559241403E+03    0.29633E-02   -0.91277E-03  4984   0.277E-01    0.199E+00
DAV:   9    -0.390558753828E+03    0.48757E-03   -0.21265E-03  5656   0.143E-01    0.191E-01
DAV:  10    -0.390558674164E+03    0.79664E-04   -0.82580E-04  4640   0.641E-02    0.249E-01
DAV:  11    -0.390558675691E+03   -0.15272E-05   -0.67537E-05  3712   0.252E-02
   1 F= -.39055868E+03 E0= -.39055868E+03  d E =-.140582E-21
  in kB      48.61193    48.55160    47.59227     0.00000     0.00000     0.29796
  external pressure =       48.25 kB  Pullay stress =        0.00 kB

S1021 at 5 GPa, as DFT relaxed it:
P21/m; a 5.255, b 4.830, c 11.684, α 90.0, β 96.5, γ 90.0
Rb 2e 0.745 0.750 0.003
Rb 2e 0.288 0.750 0.190
Sr 2e 0.589 0.750 0.616
Sr 2e 0.858 0.750 0.384
As 2e 0.191 0.750 0.801
N 2e 0.306 0.750 0.435
Rb has 4 or 5 As/N at 2.85–3.64 Å; Sr has 3 or 4 As/N at 2.36–3.23 Å.

VASP's OSZICAR for S1021 at 5 GPa, and the stress from its OUTCAR, to which the script adds a correction for the finite basis (the Pulay stress):
       N       E                     dE             d eps       ncg     rms          rms(c)
DAV:   1    -0.197248924932E+03   -0.19725E+03   -0.19835E+01  3896   0.168E+01    0.400E+01
DAV:   2    -0.195060333604E+03    0.21886E+01   -0.14519E+01  4272   0.131E+01    0.179E+01
DAV:   3    -0.195023178255E+03    0.37155E-01   -0.25681E+00  3960   0.604E+00    0.138E+01
DAV:   4    -0.194931541804E+03    0.91636E-01   -0.37795E-01  4208   0.326E+00    0.444E+00
DAV:   5    -0.194930070130E+03    0.14717E-02   -0.26053E-01  4096   0.155E+00    0.392E+00
DAV:   6    -0.194929898379E+03    0.17175E-03   -0.37421E-02  3912   0.884E-01    0.155E+00
DAV:   7    -0.194928947367E+03    0.95101E-03   -0.62670E-03  4128   0.364E-01    0.195E+00
DAV:   8    -0.194929163160E+03   -0.21579E-03   -0.12714E-03  4744   0.139E-01    0.938E-01
DAV:   9    -0.194929153522E+03    0.96380E-05   -0.38721E-03  4240   0.229E-01    0.652E-01
DAV:  10    -0.194929028601E+03    0.12492E-03   -0.45114E-04  4032   0.910E-02    0.863E-01
DAV:  11    -0.194929015594E+03    0.13007E-04   -0.77286E-05  3888   0.365E-02    0.645E-01
DAV:  12    -0.194928967501E+03    0.48093E-04   -0.42566E-04  4176   0.675E-02    0.279E-01
DAV:  13    -0.194928960856E+03    0.66449E-05   -0.36786E-05  3552   0.286E-02    0.119E-01
DAV:  14    -0.194928958503E+03    0.23529E-05   -0.45185E-06  1968   0.132E-02
   1 F= -.19492896E+03 E0= -.19492896E+03  d E =-.993183E-21
  in kB      50.57265    49.74297    50.12243     0.00000     0.00000     0.10272
  external pressure =       50.15 kB  Pullay stress =        0.00 kB

S1 at 5 GPa, as DFT relaxed it:
C2/m; a 12.133, b 5.093, c 10.470, α 90.0, β 99.7, γ 90.0
Rb 4i 0.694 0.000 0.730
Rb 4i 0.868 0.000 0.466
Sr 4i 0.666 0.000 0.043
Sr 4i 0.522 0.500 0.166
As 4i 0.902 0.500 0.678
N 4i 0.644 0.500 0.996
Rb has 3 or 4 As/N at 3.20–3.69 Å; Sr has 4 As/N at 2.40–3.17 Å.

VASP's OSZICAR for S1 at 5 GPa, and the stress from its OUTCAR, to which the script adds a correction for the finite basis (the Pulay stress):
       N       E                     dE             d eps       ncg     rms          rms(c)
DAV:   1    -0.195782079724E+03   -0.19578E+03   -0.68636E+00  5753   0.117E+01    0.392E+01
DAV:   2    -0.195341017239E+03    0.44106E+00   -0.33413E+00  8404   0.771E+00    0.173E+01
DAV:   3    -0.195357517610E+03   -0.16500E-01   -0.74929E-01  7126   0.347E+00    0.938E+00
DAV:   4    -0.195321599929E+03    0.35918E-01   -0.12842E-01  7476   0.157E+00    0.281E+00
DAV:   5    -0.195320989536E+03    0.61039E-03   -0.54699E-02  7449   0.698E-01    0.228E+00
DAV:   6    -0.195320812419E+03    0.17712E-03   -0.52300E-03  7812   0.358E-01    0.107E+00
DAV:   7    -0.195320826600E+03   -0.14181E-04   -0.65412E-04  8038   0.134E-01    0.225E-01
DAV:   8    -0.195320810627E+03    0.15973E-04   -0.12356E-04  7036   0.593E-02    0.113E-01
DAV:   9    -0.195320812013E+03   -0.13863E-05   -0.10188E-05  4393   0.151E-02
   1 F= -.19532081E+03 E0= -.19532081E+03  d E =-.388206E-28
  in kB      49.89361    49.98921    49.17375    -0.00000     0.00000    -0.10462
  external pressure =       49.69 kB  Pullay stress =        0.00 kB

Rb3As at 5 GPa, as DFT relaxed it:
Fm-3m; a 7.826, b 7.826, c 7.826, α 90.0, β 90.0, γ 90.0
Rb 4b 0.500 0.000 0.000
Rb 8c 0.250 0.750 0.750
As 4a 0.000 0.000 0.000
Rb has 4 or 6 As at 3.39–3.91 Å.

VASP's OSZICAR for Rb3As at 5 GPa, and the stress from its OUTCAR, to which the script adds a correction for the finite basis (the Pulay stress):
       N       E                     dE             d eps       ncg     rms          rms(c)
DAV:   1    -0.631588471620E+02   -0.63159E+02   -0.12638E+00  1440   0.554E+00    0.116E+01
DAV:   2    -0.631377183109E+02    0.21129E-01   -0.12661E-01  1696   0.155E+00    0.866E+00
DAV:   3    -0.631380596103E+02   -0.34130E-03   -0.31869E-03  1504   0.244E-01    0.643E+00
DAV:   4    -0.631386803127E+02   -0.62070E-03   -0.42729E-03  1728   0.420E-01    0.235E+00
DAV:   5    -0.631386120532E+02    0.68259E-04   -0.43361E-04  1696   0.106E-01    0.591E-02
DAV:   6    -0.631386139397E+02   -0.18865E-05   -0.23127E-05  1440   0.244E-02    0.222E-02
DAV:   7    -0.631386137696E+02    0.17010E-06   -0.16345E-06  1056   0.620E-03
   1 F= -.63138614E+02 E0= -.63138614E+02  d E =-.592719E-35
  in kB      49.76311    49.76311    49.76311     0.00000     0.00000     0.00000
  external pressure =       49.76 kB  Pullay stress =        0.00 kB

Sr3AsN at 5 GPa, as DFT relaxed it:
Pnma; a 6.986, b 9.900, c 6.948, α 90.0, β 90.0, γ 90.0
Sr 4c 0.989 0.750 0.560
Sr 8d 0.790 0.532 0.209
As 4c 0.467 0.250 0.506
N 4b 0.500 0.000 0.000
Sr has 4 or 5 As/N at 2.51–3.44 Å.

VASP's OSZICAR for Sr3AsN at 5 GPa, and the stress from its OUTCAR, to which the script adds a correction for the finite basis (the Pulay stress):
       N       E                     dE             d eps       ncg     rms          rms(c)
DAV:   1    -0.349984822893E+03   -0.34998E+03   -0.67527E+00  4960   0.123E+01    0.448E+01
DAV:   2    -0.349916626425E+03    0.68196E-01   -0.42572E-01  6664   0.408E+00    0.284E+01
DAV:   3    -0.349942394434E+03   -0.25768E-01   -0.62218E-01  6744   0.308E+00    0.767E+00
DAV:   4    -0.349906219244E+03    0.36175E-01   -0.14267E-01  6704   0.164E+00    0.906E-01
DAV:   5    -0.349906438709E+03   -0.21946E-03   -0.15818E-02  6216   0.446E-01    0.238E+00
DAV:   6    -0.349904084316E+03    0.23544E-02   -0.13429E-02  7288   0.413E-01    0.258E-01
DAV:   7    -0.349904180270E+03   -0.95954E-04   -0.11747E-03  6208   0.129E-01    0.408E-01
DAV:   8    -0.349904181318E+03   -0.10483E-05   -0.95083E-05  5696   0.426E-02    0.141E-01
DAV:   9    -0.349904184638E+03   -0.33202E-05   -0.48771E-05  4672   0.228E-02
   1 F= -.34990418E+03 E0= -.34990418E+03  d E =-.119827E-22
  in kB      49.87893    49.66445    49.91955     0.00000     0.00000    -0.00000
  external pressure =       49.82 kB  Pullay stress =        0.00 kB

Sr3N2 at 5 GPa, as DFT relaxed it:
Ia-3; a 11.906, b 11.906, c 11.906, α 90.0, β 90.0, γ 90.0
Sr 48e 0.358 0.632 0.906
N 24d 0.206 0.000 0.750
N 8a 0.000 0.000 0.500
Sr has 4 N at 2.55–2.57 Å.

VASP's OSZICAR for Sr3N2 at 5 GPa, and the stress from its OUTCAR, to which the script adds a correction for the finite basis (the Pulay stress):
       N       E                     dE             d eps       ncg     rms          rms(c)
DAV:   1    -0.647666415451E+03   -0.64767E+03   -0.82133E+01  2392   0.250E+01    0.540E+01
DAV:   2    -0.641907924885E+03    0.57585E+01   -0.67639E+01  2264   0.158E+01    0.539E+01
DAV:   3    -0.640619849051E+03    0.12881E+01   -0.55791E+00  2192   0.594E+00    0.272E+01
DAV:   4    -0.640589691417E+03    0.30158E-01   -0.11805E+00  2152   0.209E+00    0.599E+00
DAV:   5    -0.640566479719E+03    0.23212E-01   -0.98627E-02  2264   0.977E-01    0.373E+00
DAV:   6    -0.640563698057E+03    0.27817E-02   -0.25671E-02  2176   0.361E-01    0.278E-01
DAV:   7    -0.640563056048E+03    0.64201E-03   -0.41998E-03  2416   0.196E-01    0.789E-01
DAV:   8    -0.640562975758E+03    0.80291E-04   -0.90688E-04  2184   0.766E-02    0.203E-01
DAV:   9    -0.640562962013E+03    0.13745E-04   -0.10219E-04  1896   0.357E-02    0.414E-02
DAV:  10    -0.640562959616E+03    0.23968E-05   -0.10533E-05  1056   0.203E-02
   1 F= -.64056296E+03 E0= -.64056296E+03  d E =-.486643E-14
  in kB      48.95801    48.95801    48.95801     0.00000     0.00000     0.00000
  external pressure =       48.96 kB  Pullay stress =        0.00 kB
